# A search for the voltage window for F1-6: Ba3Ta4Ga13

Its self-consistent runs, the preliminary ones and those for corrections included. Energies and band edges depend on the cutoff and k-points, and different programs and functionals share no zero
| Program | Functional | Cutoff (eV) | Cell | Å³/atom | k-points | Energy (eV) | Pressure (GPa) | Largest force (eV/Å) |
| --- | --- | --- | --- | --- | --- | --- | --- | --- |
| VASP | r2scan+rvv10 (spin) | 500 | Ba1Ga2 | 28.707 | 15 | −51.00411 |  | 0.0000 |
| VASP | r2scan+rvv10 | 600 | Ba1Ga2 | 28.272 | 15 | −51.02830 | 0.007 | 0.0000 |
| VASP | r2scan+rvv10 | 600 | Ba1Ga2 | 28.272 | 114 | −51.05437 | 0.222 | 0.0000 |
| VASP | r2scan+rvv10 (spin) | 500 | Ba1Ga4 | 22.231 | 12 | −73.85147 |  | 0.1850 |
| VASP | r2scan+rvv10 | 600 | Ba1Ga4 | 22.126 | 12 | −73.86930 | −0.088 | 0.0120 |
| VASP | r2scan+rvv10 | 600 | Ba1Ga4 | 22.126 | 48 | −73.90116 | −0.183 | 0.2568 |
| VASP | r2scan+rvv10 | 600 | Ba1Ga4 | 22.015 | 48 | −73.90841 | 0.014 | 0.0093 |
| VASP | r2scan+rvv10 (spin) | 500 | Ta6Ga4 | 16.496 | 11 | −351.79909 |  | 0.3472 |
| VASP | r2scan+rvv10 | 600 | Ta6Ga4 | 16.284 | 12 | −351.97831 | 0.094 | 0.0262 |
| VASP | r2scan+rvv10 (spin) | 500 | Ta6Ga4 | 16.284 | 27 | −351.90758 |  | 0.0653 |
| VASP | r2scan+rvv10 | 500 | Ta6Ga4 | 16.284 | 27 | −351.90759 |  | 0.0655 |
| VASP | r2scan+rvv10 | 600 | Ta6Ga4 | 16.284 | 42 | −351.94424 | 0.159 | 0.0367 |
| VASP | r2scan+rvv10 (spin) | 500 | Li11Ga12 | 14.958 | 8 | −185.21672 |  | 0.1578 |
| VASP | r2scan+rvv10 | 600 | Li11Ga12 | 14.874 | 10 | −185.18553 | −0.042 | 0.0212 |
| VASP | r2scan+rvv10 | 600 | Li11Ga12 | 14.874 | 45 | −185.17354 | −0.100 | 0.0325 |
| VASP | r2scan+rvv10 (spin) | 500 | Li2Ba1Ga4 | 20.965 | 8 | −82.54707 |  | 0.0616 |
| VASP | r2scan+rvv10 | 600 | Li2Ba1Ga4 | 20.838 | 10 | −82.57557 | −0.080 | 0.0072 |
| VASP | r2scan+rvv10 | 600 | Li2Ba1Ga4 | 20.838 | 48 | −82.62619 | 0.097 | 0.0542 |
